# Powder patterns and thermal motion: Yb5Tl3F24, polymorph F1 (part 2 of 2)

DFT here is VASP in r²SCAN+rVV10.

The nominal charges in Yb5Tl3F24 are Yb +3, Tl +3 and F -1.

## Ordering S521

Adding f times each sum gives |F| = 506.4 electrons. The line's strength is |F|² times the number of equivalent reflections, 2, times the Lorentz and polarisation factor (1 + cos²2θ)/(sin²θ·cos θ) = 36.7. Neutrons have the same form without the factor 1 + cos²2θ.

### Lines

From 2θ = 3.1° to 70°, 130 distinct reflections reach 1% of the strongest for X-rays or for neutrons. Reflections that overlap are listed apart.

| h k l | d (Å) | 2θ (°) | Equivalents | X-ray F (electrons) | X-ray strength (strongest = 100) | Neutron F (fm) | Neutron strength (strongest = 100) |
| --- | --- | --- | --- | --- | --- | --- | --- |
| 0 1 0 | 6.4933 | 13.63 | 2 | 29.8 | 1.3 | 11.0 | 6.1 |
| 1 0 −1 | 6.4869 | 13.64 | 2 | 9.3 | 0.1 | 5.5 | 1.5 |
| 0 1 −1 | 6.4836 | 13.65 | 2 | 11.7 | 0.2 | 7.6 | 2.9 |
| 0 1 −2 | 3.8799 | 22.90 | 2 | 33.7 | 0.6 | 9.9 | 1.8 |
| 1 1 0 | 3.8418 | 23.13 | 2 | 146.8 | 10.7 | 23.3 | 9.8 |
| 1 1 −2 | 3.8370 | 23.16 | 2 | 147.6 | 10.8 | 23.6 | 10.0 |
| 0 2 −1 | 3.6829 | 24.15 | 2 | 341.4 | 53.0 | 51.2 | 43.5 |
| 2 0 −1 | 3.6824 | 24.15 | 2 | 337.7 | 51.8 | 52.5 | 45.6 |
| −2 1 1 | 3.5782 | 24.86 | 2 | 30.9 | 0.4 | 9.1 | 1.3 |
| 0 0 2 | 3.4272 | 25.98 | 2 | 506.4 | 100.0 | 70.1 | 70.8 |
| 0 2 0 | 3.2467 | 27.45 | 2 | 354.0 | 43.5 | 49.9 | 32.3 |
| 2 0 0 | 3.2443 | 27.47 | 2 | 357.1 | 44.2 | 48.4 | 30.3 |
| 2 0 −2 | 3.2434 | 27.48 | 2 | 355.6 | 43.8 | 47.9 | 29.7 |
| 0 2 −2 | 3.2418 | 27.49 | 2 | 353.4 | 43.2 | 49.4 | 31.5 |
| 2 −2 0 | 3.0327 | 29.43 | 2 | 51.4 | 0.8 | 10.0 | 1.1 |
| 2 −1 1 | 2.8776 | 31.05 | 2 | 23.5 | 0.1 | 9.9 | 1.0 |
| −2 2 1 | 2.7746 | 32.24 | 2 | 450.1 | 49.8 | 41.7 | 16.6 |
| 2 −2 1 | 2.7721 | 32.27 | 2 | 449.3 | 49.5 | 41.3 | 16.3 |
| 1 −3 1 | 2.5378 | 35.34 | 2 | 77.0 | 1.2 | 24.1 | 4.7 |
| −3 1 1 | 2.5375 | 35.34 | 2 | 80.3 | 1.3 | 25.9 | 5.4 |
| 0 2 1 | 2.5112 | 35.73 | 2 | 260.8 | 13.4 | 5.3 | 0.2 |
| 2 0 1 | 2.5092 | 35.76 | 2 | 256.3 | 12.9 | 4.7 | 0.2 |
| 2 0 −3 | 2.5083 | 35.77 | 2 | 256.5 | 12.9 | 4.3 | 0.1 |
| 0 2 −3 | 2.5066 | 35.79 | 2 | 260.0 | 13.2 | 6.0 | 0.3 |
| 0 3 −1 | 2.4175 | 37.16 | 2 | 28.3 | 0.1 | 11.8 | 1.0 |
| 1 −3 0 | 2.3813 | 37.75 | 2 | 64.8 | 0.7 | 37.3 | 10.0 |
| −3 1 2 | 2.3799 | 37.77 | 2 | 47.8 | 0.4 | 44.5 | 14.2 |
| 3 −1 0 | 2.3795 | 37.78 | 2 | 47.3 | 0.4 | 43.9 | 13.8 |
| 1 −3 2 | 2.3786 | 37.79 | 2 | 66.3 | 0.8 | 38.6 | 10.7 |
| 2 2 −2 | 2.3173 | 38.83 | 2 | 393.8 | 25.4 | 60.6 | 25.0 |
| −2 2 2 | 2.2725 | 39.63 | 2 | 35.4 | 0.2 | 61.9 | 25.1 |
| 2 −2 2 | 2.2698 | 39.68 | 2 | 34.1 | 0.2 | 62.2 | 25.3 |
| 1 3 −2 | 2.1648 | 41.69 | 2 | 100.1 | 1.4 | 50.1 | 15.0 |
| 3 1 −2 | 2.1646 | 41.69 | 2 | 94.2 | 1.2 | 42.5 | 10.8 |
| 1 3 −1 | 2.0653 | 43.80 | 2 | 221.3 | 6.1 | 90.8 | 45.3 |
| 3 1 −1 | 2.0646 | 43.81 | 2 | 234.8 | 6.9 | 87.9 | 42.4 |
| 3 1 −3 | 2.0637 | 43.83 | 2 | 235.6 | 6.9 | 88.3 | 42.8 |
| 1 3 −3 | 2.0633 | 43.84 | 2 | 222.7 | 6.2 | 92.1 | 46.5 |
| 1 1 2 | 2.0504 | 44.13 | 2 | 33.7 | 0.1 | 67.1 | 24.4 |
| 1 1 −4 | 2.0482 | 44.18 | 2 | 36.4 | 0.2 | 65.7 | 23.4 |
| −1 3 1 | 2.0412 | 44.34 | 2 | 180.8 | 4.0 | 76.7 | 31.6 |
| −3 1 3 | 2.0396 | 44.38 | 2 | 185.6 | 4.2 | 75.8 | 30.9 |
| 3 −1 1 | 2.0391 | 44.39 | 2 | 183.6 | 4.1 | 74.8 | 30.0 |
| 1 −3 3 | 2.0378 | 44.42 | 2 | 182.0 | 4.0 | 77.2 | 31.9 |
| 0 2 2 | 1.9431 | 46.71 | 2 | 374.3 | 15.2 | 111.5 | 61.1 |
| 2 0 2 | 1.9417 | 46.75 | 2 | 376.8 | 15.3 | 109.3 | 58.6 |
| 2 0 −4 | 1.9411 | 46.76 | 2 | 375.6 | 15.2 | 110.1 | 59.5 |
| 0 2 −4 | 1.9399 | 46.79 | 2 | 374.7 | 15.1 | 111.7 | 61.2 |
| 2 2 0 | 1.9209 | 47.28 | 2 | 404.5 | 17.2 | 92.7 | 41.3 |
| 2 2 −4 | 1.9185 | 47.35 | 2 | 400.0 | 16.8 | 89.7 | 38.7 |
| 1 −4 1 | 1.8905 | 48.09 | 2 | 19.4 | 0.0 | 14.7 | 1.0 |
| 2 −4 1 | 1.8532 | 49.12 | 2 | 424.0 | 17.3 | 147.1 | 97.7 |
| −4 2 1 | 1.8530 | 49.13 | 2 | 428.6 | 17.7 | 148.9 | 100.0 |
| 1 3 0 | 1.8317 | 49.74 | 2 | 219.1 | 4.5 | 74.1 | 24.3 |
| 3 1 0 | 1.8308 | 49.76 | 2 | 211.9 | 4.2 | 79.7 | 28.0 |
| 3 1 −4 | 1.8295 | 49.80 | 2 | 212.2 | 4.2 | 79.9 | 28.2 |
| 1 3 −4 | 1.8289 | 49.82 | 2 | 219.1 | 4.5 | 74.0 | 24.1 |
| −2 2 3 | 1.8259 | 49.91 | 2 | 500.2 | 23.3 | 141.5 | 87.9 |
| 2 −2 3 | 1.8238 | 49.97 | 2 | 499.6 | 23.2 | 141.5 | 87.8 |
| 2 −4 0 | 1.7897 | 50.99 | 2 | 273.7 | 6.6 | 65.3 | 18.1 |
| −4 2 2 | 1.7891 | 51.01 | 2 | 268.6 | 6.4 | 65.4 | 18.1 |
| 4 −2 0 | 1.7886 | 51.02 | 2 | 268.9 | 6.4 | 66.1 | 18.5 |
| 2 −4 2 | 1.7882 | 51.03 | 2 | 271.4 | 6.5 | 63.9 | 17.3 |
| 0 4 −1 | 1.7792 | 51.31 | 2 | 377.0 | 12.4 | 77.2 | 25.0 |
| 4 0 −1 | 1.7783 | 51.34 | 2 | 373.8 | 12.2 | 75.9 | 24.1 |
| 4 0 −3 | 1.7780 | 51.35 | 2 | 373.1 | 12.1 | 75.7 | 24.0 |
| 0 4 −3 | 1.7776 | 51.36 | 2 | 375.1 | 12.3 | 76.2 | 24.3 |
| 0 0 4 | 1.7136 | 53.43 | 2 | 471.8 | 17.7 | 124.6 | 61.0 |
| −2 4 1 | 1.6313 | 56.36 | 2 | 319.0 | 7.2 | 56.8 | 11.6 |
| −4 2 3 | 1.6304 | 56.39 | 2 | 319.9 | 7.2 | 55.4 | 11.1 |
| 4 −2 1 | 1.6296 | 56.42 | 2 | 322.2 | 7.3 | 56.9 | 11.7 |
| 2 −4 3 | 1.6290 | 56.44 | 2 | 317.8 | 7.1 | 55.5 | 11.1 |
| 1 3 1 | 1.5728 | 58.65 | 2 | 144.8 | 1.4 | 34.1 | 3.9 |
| 3 1 1 | 1.5720 | 58.68 | 2 | 154.5 | 1.5 | 28.8 | 2.8 |
| 3 1 −5 | 1.5707 | 58.73 | 2 | 155.4 | 1.6 | 29.2 | 2.9 |
| 1 3 −5 | 1.5701 | 58.76 | 2 | 146.0 | 1.4 | 35.3 | 4.2 |
| 0 2 3 | 1.5547 | 59.40 | 2 | 246.3 | 3.8 | 23.8 | 1.9 |
| 2 0 3 | 1.5538 | 59.44 | 2 | 239.7 | 3.6 | 22.7 | 1.7 |
| 2 0 −5 | 1.5534 | 59.46 | 2 | 240.9 | 3.6 | 23.1 | 1.8 |
| 0 2 −5 | 1.5526 | 59.49 | 2 | 243.3 | 3.7 | 23.9 | 1.9 |
| 4 −4 0 | 1.5163 | 61.06 | 2 | 417.1 | 10.3 | 97.3 | 30.2 |
| 3 3 −2 | 1.5075 | 61.46 | 2 | 284.5 | 4.7 | 43.8 | 6.1 |
| 3 3 −4 | 1.5067 | 61.50 | 2 | 285.2 | 4.7 | 45.0 | 6.4 |
| 2 4 −3 | 1.4971 | 61.93 | 2 | 169.2 | 1.6 | 18.4 | 1.1 |
| 4 2 −3 | 1.4970 | 61.93 | 2 | 160.0 | 1.5 | 19.4 | 1.2 |
| −2 2 4 | 1.4927 | 62.14 | 2 | 8.9 | 0.0 | 32.2 | 3.2 |
| 2 −2 4 | 1.4911 | 62.21 | 2 | 9.9 | 0.0 | 32.9 | 3.4 |
| 1 −5 1 | 1.4878 | 62.36 | 2 | 171.5 | 1.7 | 31.8 | 3.1 |
| −5 1 3 | 1.4871 | 62.40 | 2 | 165.9 | 1.5 | 35.3 | 3.9 |
| −5 1 1 | 1.4871 | 62.40 | 2 | 165.4 | 1.5 | 34.7 | 3.7 |
| 1 −5 3 | 1.4867 | 62.41 | 2 | 172.8 | 1.7 | 33.4 | 3.4 |
| 2 4 −2 | 1.4631 | 63.53 | 2 | 207.6 | 2.3 | 60.1 | 10.9 |
| 4 2 −2 | 1.4629 | 63.55 | 2 | 216.2 | 2.5 | 59.7 | 10.7 |
| 4 2 −4 | 1.4623 | 63.58 | 2 | 215.2 | 2.5 | 59.7 | 10.7 |
| 2 4 −4 | 1.4622 | 63.58 | 2 | 208.4 | 2.3 | 61.3 | 11.3 |
| 3 −5 1 | 1.4412 | 64.62 | 2 | 32.6 | 0.1 | 73.6 | 15.9 |
| −5 3 1 | 1.4411 | 64.62 | 2 | 43.6 | 0.1 | 63.6 | 11.9 |
| −2 4 2 | 1.4404 | 64.66 | 2 | 246.2 | 3.2 | 63.8 | 11.9 |
| −4 2 4 | 1.4396 | 64.70 | 2 | 242.8 | 3.1 | 66.1 | 12.8 |
| 4 −2 2 | 1.4388 | 64.74 | 2 | 242.4 | 3.0 | 66.8 | 13.1 |
| 2 −4 4 | 1.4381 | 64.77 | 2 | 243.5 | 3.1 | 63.7 | 11.9 |
| 0 4 1 | 1.4350 | 64.93 | 2 | 324.1 | 5.4 | 54.2 | 8.6 |
| 4 0 1 | 1.4339 | 64.99 | 2 | 322.2 | 5.3 | 54.4 | 8.6 |
| 4 0 −5 | 1.4334 | 65.01 | 2 | 321.3 | 5.3 | 55.2 | 8.9 |
| 0 4 −5 | 1.4325 | 65.06 | 2 | 322.4 | 5.3 | 55.2 | 8.9 |
| −1 3 3 | 1.4213 | 65.63 | 2 | 115.6 | 0.7 | 35.2 | 3.6 |
| −3 1 5 | 1.4203 | 65.69 | 2 | 121.8 | 0.7 | 35.5 | 3.6 |
| 3 −1 3 | 1.4199 | 65.71 | 2 | 118.1 | 0.7 | 33.0 | 3.1 |
| 1 −3 5 | 1.4190 | 65.76 | 2 | 119.2 | 0.7 | 37.9 | 4.1 |
| 3 −5 0 | 1.4108 | 66.18 | 2 | 129.8 | 0.8 | 57.7 | 9.4 |
| −5 3 2 | 1.4105 | 66.20 | 2 | 137.3 | 0.9 | 55.6 | 8.8 |
| 5 −3 0 | 1.4101 | 66.23 | 2 | 136.7 | 0.9 | 55.6 | 8.8 |
| 3 −5 2 | 1.4099 | 66.23 | 2 | 130.4 | 0.8 | 58.0 | 9.5 |
| −4 4 2 | 1.3873 | 67.46 | 2 | 341.7 | 5.5 | 21.4 | 1.3 |
| 4 −4 2 | 1.3860 | 67.53 | 2 | 341.3 | 5.5 | 21.9 | 1.3 |
| 2 2 2 | 1.3787 | 67.93 | 2 | 335.5 | 5.3 | 77.6 | 16.5 |
| 2 2 −6 | 1.3769 | 68.03 | 2 | 330.2 | 5.1 | 74.0 | 15.0 |
| 1 5 −3 | 1.3766 | 68.05 | 2 | 268.9 | 3.4 | 43.1 | 5.1 |
| 5 1 −3 | 1.3765 | 68.06 | 2 | 270.3 | 3.4 | 40.1 | 4.4 |
| 2 4 −1 | 1.3728 | 68.27 | 2 | 208.8 | 2.0 | 79.4 | 17.1 |
| 4 2 −1 | 1.3724 | 68.29 | 2 | 202.3 | 1.9 | 85.3 | 19.8 |
| 4 2 −5 | 1.3714 | 68.35 | 2 | 201.6 | 1.9 | 84.5 | 19.4 |
| 2 4 −5 | 1.3711 | 68.36 | 2 | 206.4 | 2.0 | 79.3 | 17.1 |
| 1 5 −2 | 1.3502 | 69.57 | 2 | 58.2 | 0.2 | 42.1 | 4.7 |
| 5 1 −2 | 1.3497 | 69.60 | 2 | 47.8 | 0.1 | 47.0 | 5.9 |
| 5 1 −4 | 1.3494 | 69.62 | 2 | 48.4 | 0.1 | 48.0 | 6.1 |
| 1 5 −4 | 1.3492 | 69.63 | 2 | 57.1 | 0.1 | 40.6 | 4.4 |
| 1 3 2 | 1.3447 | 69.90 | 2 | 149.5 | 1.0 | 25.4 | 1.7 |
| 3 1 2 | 1.3441 | 69.93 | 2 | 143.0 | 0.9 | 31.0 | 2.5 |
| 3 1 −6 | 1.3430 | 70.00 | 2 | 144.9 | 0.9 | 33.3 | 2.9 |

## Ordering F1-2

DFT's static cell, in Cm, has a = 9.015, b = 13.623 and c = 7.575 Å, with α = 90.0°, β = 126.3° and γ = 90.0°. The thermal strain comes from the learned potential's phonons in twelve strained cells. To first order it is the elastic compliance times Σ E·γ/V, where E is a mode's energy with its zero-point part, γ its Grüneisen tensor and V the volume. At 300 K that gives 1.41%, 0.61% and 0.54% along a, b and c. The cell then has a = 9.142, b = 13.706 and c = 7.614 Å, with α = 90.0°, β = 126.8° and γ = 90.0°, which is 2.0% larger in volume. The fractional coordinates are left as DFT's.

### Thermal motion

An atom of mass m has U = Σ E·e·e*/(m·ω²), averaged over the mesh's wave vectors and summed over the branches, where E is a mode's energy with its zero-point part and e the atom's part of its eigenvector. These come from the learned potential's harmonic phonons, on a mesh of 8×8×8. A finite mesh misses a little of the longest waves' motion. At 300 K the distinct sites have the following, in Å², with B = 8π²U for the mean.

| Element and Wyckoff letter | x | y | z | Least U | Middle | Greatest | Mean U | B |
| --- | --- | --- | --- | --- | --- | --- | --- | --- |
| F b | 0.6088 | 0.3434 | 0.1641 | 0.0061 | 0.0073 | 0.0117 | 0.0083 | 0.66 |
| F a | 0.8840 | 0.0000 | 0.9791 | 0.0060 | 0.0122 | 0.0148 | 0.0110 | 0.87 |
| F b | 0.4396 | 0.4080 | 0.3334 | 0.0063 | 0.0072 | 0.0115 | 0.0083 | 0.65 |
| F b | 0.1089 | 0.3437 | 0.1646 | 0.0060 | 0.0077 | 0.0113 | 0.0083 | 0.66 |
| F a | 0.3837 | 0.0000 | 0.9718 | 0.0058 | 0.0113 | 0.0158 | 0.0110 | 0.87 |
| F b | 0.3045 | 0.2491 | 0.0211 | 0.0060 | 0.0115 | 0.0157 | 0.0111 | 0.87 |
| F b | 0.9409 | 0.4080 | 0.3342 | 0.0064 | 0.0083 | 0.0121 | 0.0089 | 0.71 |
| F a | 0.7793 | 0.0000 | 0.4735 | 0.0061 | 0.0113 | 0.0156 | 0.0110 | 0.87 |
| F b | 0.4179 | 0.2502 | 0.5325 | 0.0060 | 0.0121 | 0.0131 | 0.0104 | 0.82 |
| F b | 0.5792 | 0.4065 | 0.8350 | 0.0058 | 0.0073 | 0.0108 | 0.0080 | 0.63 |
| F b | 0.2479 | 0.1550 | 0.6663 | 0.0060 | 0.0080 | 0.0110 | 0.0083 | 0.66 |
| F b | 0.2486 | 0.3414 | 0.6673 | 0.0063 | 0.0078 | 0.0118 | 0.0086 | 0.68 |
| F a | 0.2649 | 0.0000 | 0.4648 | 0.0057 | 0.0112 | 0.0134 | 0.0101 | 0.80 |
| F b | 0.0808 | 0.4062 | 0.8357 | 0.0061 | 0.0077 | 0.0113 | 0.0084 | 0.66 |
| Yb a | 0.1850 | 0.0000 | 0.1332 | 0.0039 | 0.0044 | 0.0070 | 0.0051 | 0.40 |
| Yb a | 0.6834 | 0.0000 | 0.1303 | 0.0038 | 0.0042 | 0.0071 | 0.0051 | 0.40 |
| Yb a | 0.1328 | 0.0000 | 0.6314 | 0.0039 | 0.0044 | 0.0069 | 0.0051 | 0.40 |
| Yb b | 0.0038 | 0.2502 | 0.8687 | 0.0039 | 0.0043 | 0.0071 | 0.0051 | 0.40 |
| Tl b | 0.0511 | 0.2492 | 0.3668 | 0.0038 | 0.0047 | 0.0064 | 0.0050 | 0.39 |
| Tl a | 0.6391 | 0.0000 | 0.6335 | 0.0039 | 0.0051 | 0.0068 | 0.0053 | 0.42 |

| T (K) | Mean U of F | Mean U of Yb | Mean U of Tl |
| --- | --- | --- | --- |
| 0 | 0.0036 | 0.0009 | 0.0009 |
| 100 | 0.0045 | 0.0019 | 0.0019 |
| 200 | 0.0067 | 0.0034 | 0.0034 |
| 300 | 0.0092 | 0.0051 | 0.0051 |
| 400 | 0.0119 | 0.0067 | 0.0067 |
| 600 | 0.0174 | 0.0100 | 0.0100 |
| 900 | 0.0258 | 0.0150 | 0.0150 |

### The strongest X-ray line, worked through

For 0 2 2, d = 2.7863 Å, so 2θ = 32.10° and sin θ/λ = 0.1795 per Å. Each element's sum is over its atoms in the calculated cell of 32, and holds their phases and thermal factors.

| Element | f (electrons) | Sum, real part | Imaginary part |
| --- | --- | --- | --- |
| F | 7.06 | −0.032 | −7.944 |
| Yb | 60.74 | −0.089 | 4.930 |
| Tl | 70.47 | 0.097 | 2.952 |

Adding f times each sum gives |F| = 451.3 electrons. The line's strength is |F|² times the number of equivalent reflections, 4, times the Lorentz and polarisation factor (1 + cos²2θ)/(sin²θ·cos θ) = 23.4. Neutrons have the same form without the factor 1 + cos²2θ.

### Lines

From 2θ = 3.1° to 70°, 70 distinct reflections reach 1% of the strongest for X-rays or for neutrons. Reflections that overlap are listed apart.

| h k l | d (Å) | 2θ (°) | Equivalents | X-ray F (electrons) | X-ray strength (strongest = 100) | Neutron F (fm) | Neutron strength (strongest = 100) |
| --- | --- | --- | --- | --- | --- | --- | --- |
| 0 0 1 | 6.0995 | 14.51 | 2 | 21.1 | 0.6 | 8.8 | 2.0 |
| 2 0 −1 | 4.5708 | 19.40 | 2 | 31.2 | 0.7 | 10.7 | 1.6 |
| 0 2 1 | 4.5562 | 19.47 | 4 | 23.6 | 0.8 | 10.0 | 2.8 |
| 2 2 −1 | 3.8026 | 23.37 | 4 | 159.2 | 24.4 | 25.3 | 12.7 |
| 2 0 0 | 3.6615 | 24.29 | 2 | 343.0 | 52.3 | 48.8 | 21.9 |
| 2 0 −2 | 3.6540 | 24.34 | 2 | 331.3 | 48.5 | 54.0 | 26.8 |
| 0 4 0 | 3.4265 | 25.98 | 2 | 506.3 | 98.8 | 70.0 | 39.7 |
| 2 2 0 | 3.2294 | 27.60 | 4 | 347.9 | 82.1 | 51.1 | 37.8 |
| 2 2 −2 | 3.2243 | 27.64 | 4 | 354.4 | 84.9 | 44.7 | 28.8 |
| 0 2 2 | 2.7863 | 32.10 | 4 | 451.3 | 100.0 | 42.3 | 19.4 |
| 2 0 1 | 2.5394 | 35.32 | 2 | 85.3 | 1.5 | 21.3 | 2.1 |
| 2 0 −3 | 2.5344 | 35.39 | 2 | 94.3 | 1.8 | 25.0 | 2.8 |
| 2 4 0 | 2.5019 | 35.86 | 4 | 262.0 | 26.5 | 1.7 | 0.0 |
| 2 4 −2 | 2.4995 | 35.90 | 4 | 248.5 | 23.8 | 5.4 | 0.3 |
| 2 2 1 | 2.3812 | 37.75 | 4 | 84.5 | 2.5 | 31.8 | 8.2 |
| 2 2 −3 | 2.3770 | 37.82 | 4 | 28.4 | 0.3 | 48.9 | 19.2 |
| 4 0 −2 | 2.2854 | 39.39 | 2 | 387.8 | 23.6 | 64.9 | 15.7 |
| 0 4 2 | 2.2781 | 39.53 | 4 | 36.8 | 0.4 | 62.9 | 29.4 |
| 4 0 −1 | 2.1416 | 42.16 | 2 | 119.2 | 1.9 | 55.4 | 10.1 |
| 4 0 −3 | 2.1386 | 42.22 | 2 | 100.5 | 1.4 | 34.2 | 3.9 |
| 4 2 −1 | 2.0441 | 44.28 | 4 | 220.2 | 11.7 | 96.2 | 56.2 |
| 2 6 −1 | 2.0434 | 44.29 | 4 | 46.6 | 0.5 | 63.0 | 24.1 |
| 4 2 −3 | 2.0415 | 44.34 | 4 | 259.1 | 16.2 | 86.5 | 45.3 |
| 2 4 1 | 2.0402 | 44.37 | 4 | 187.1 | 8.4 | 77.9 | 36.7 |
| 2 4 −3 | 2.0376 | 44.43 | 4 | 196.0 | 9.2 | 74.5 | 33.5 |
| 2 6 0 | 1.9381 | 46.84 | 4 | 371.6 | 29.4 | 115.1 | 73.0 |
| 2 6 −2 | 1.9370 | 46.87 | 4 | 376.0 | 30.0 | 107.6 | 63.7 |
| 4 4 −2 | 1.9013 | 47.80 | 4 | 390.2 | 30.9 | 89.5 | 42.6 |
| 2 0 2 | 1.8591 | 48.95 | 2 | 420.0 | 17.0 | 148.4 | 56.3 |
| 2 0 −4 | 1.8562 | 49.04 | 2 | 431.8 | 17.9 | 151.3 | 58.3 |
| 0 6 2 | 1.8283 | 49.84 | 4 | 501.0 | 46.4 | 142.0 | 100.0 |
| 4 4 −1 | 1.8161 | 50.19 | 4 | 239.9 | 10.5 | 71.6 | 25.1 |
| 4 4 −3 | 1.8142 | 50.25 | 4 | 216.1 | 8.5 | 87.7 | 37.6 |
| 2 2 2 | 1.7943 | 50.85 | 4 | 277.5 | 13.6 | 63.6 | 19.4 |
| 2 2 −4 | 1.7916 | 50.93 | 4 | 264.3 | 12.3 | 66.9 | 21.4 |
| 4 2 0 | 1.7687 | 51.64 | 4 | 365.7 | 22.8 | 73.1 | 25.0 |
| 4 2 −4 | 1.7653 | 51.74 | 4 | 358.1 | 21.7 | 72.3 | 24.4 |
| 0 8 0 | 1.7133 | 53.44 | 2 | 472.2 | 17.6 | 124.9 | 34.5 |
| 2 4 2 | 1.6341 | 56.25 | 4 | 313.3 | 13.8 | 56.3 | 12.9 |
| 2 4 −4 | 1.6321 | 56.32 | 4 | 320.5 | 14.4 | 54.8 | 12.2 |
| 4 6 −1 | 1.5624 | 59.08 | 4 | 145.9 | 2.7 | 41.8 | 6.6 |
| 4 6 −3 | 1.5612 | 59.13 | 4 | 175.1 | 3.8 | 24.7 | 2.3 |
| 2 8 0 | 1.5518 | 59.52 | 4 | 247.1 | 7.5 | 22.3 | 1.9 |
| 2 8 −2 | 1.5512 | 59.55 | 4 | 234.2 | 6.8 | 22.7 | 1.9 |
| 0 0 4 | 1.5249 | 60.68 | 2 | 417.8 | 10.3 | 96.0 | 16.7 |
| 4 0 −5 | 1.5174 | 61.01 | 2 | 145.0 | 1.2 | 1.7 | 0.0 |
| 0 8 2 | 1.4937 | 62.09 | 4 | 8.8 | 0.0 | 32.9 | 3.8 |
| 6 2 −3 | 1.4873 | 62.39 | 4 | 301.2 | 10.1 | 46.9 | 7.7 |
| 4 2 1 | 1.4845 | 62.51 | 4 | 190.8 | 4.0 | 30.7 | 3.3 |
| 4 2 −5 | 1.4816 | 62.65 | 4 | 170.5 | 3.2 | 40.6 | 5.7 |
| 6 0 −2 | 1.4789 | 62.78 | 2 | 165.7 | 1.5 | 13.3 | 0.3 |
| 2 0 3 | 1.4474 | 64.31 | 2 | 17.5 | 0.0 | 81.6 | 11.1 |
| 6 2 −2 | 1.4456 | 64.40 | 4 | 184.8 | 3.5 | 61.9 | 12.7 |
| 2 0 −5 | 1.4456 | 64.40 | 2 | 53.9 | 0.2 | 52.1 | 4.5 |
| 6 2 −4 | 1.4443 | 64.46 | 4 | 206.4 | 4.4 | 52.8 | 9.3 |
| 2 6 2 | 1.4419 | 64.58 | 4 | 248.1 | 6.3 | 61.0 | 12.3 |
| 2 6 −4 | 1.4406 | 64.65 | 4 | 239.0 | 5.9 | 68.4 | 15.4 |
| 4 6 0 | 1.4286 | 65.26 | 4 | 316.7 | 10.1 | 54.4 | 9.6 |
| 4 6 −4 | 1.4268 | 65.35 | 4 | 312.0 | 9.8 | 56.2 | 10.3 |
| 2 8 1 | 1.4202 | 65.69 | 4 | 123.1 | 1.5 | 38.2 | 4.7 |
| 2 8 −3 | 1.4194 | 65.74 | 4 | 130.2 | 1.7 | 33.7 | 3.7 |
| 2 2 3 | 1.4162 | 65.90 | 4 | 133.6 | 1.8 | 60.6 | 11.8 |
| 2 2 −5 | 1.4144 | 65.99 | 4 | 150.6 | 2.2 | 54.6 | 9.6 |
| 0 4 4 | 1.3931 | 67.14 | 4 | 342.8 | 11.1 | 21.5 | 1.4 |
| 4 4 −5 | 1.3875 | 67.45 | 4 | 145.5 | 2.0 | 9.7 | 0.3 |
| 4 8 −2 | 1.3708 | 68.38 | 4 | 324.4 | 9.6 | 76.3 | 17.8 |
| 6 0 −1 | 1.3641 | 68.76 | 2 | 284.0 | 3.6 | 46.8 | 3.3 |
| 6 0 −5 | 1.3618 | 68.89 | 2 | 283.0 | 3.6 | 35.7 | 1.9 |
| 6 4 −2 | 1.3578 | 69.12 | 4 | 199.4 | 3.5 | 68.5 | 14.1 |
| 6 4 −4 | 1.3567 | 69.19 | 4 | 177.4 | 2.8 | 84.5 | 21.5 |

## Ordering F1-5

DFT's static cell, in Cm, has a = 9.119, b = 13.623 and c = 7.589 Å, with α = 90.0°, β = 126.9° and γ = 90.0°. The thermal strain comes from the learned potential's phonons in twelve strained cells. To first order it is the elastic compliance times Σ E·γ/V, where E is a mode's energy with its zero-point part, γ its Grüneisen tensor and V the volume. At 300 K that gives 1.19%, 0.59% and 0.52% along a, b and c. The cell then has a = 9.228, b = 13.703 and c = 7.628 Å, with α = 90.0°, β = 127.2° and γ = 90.0°, which is 1.9% larger in volume. The fractional coordinates are left as DFT's.

### Thermal motion

An atom of mass m has U = Σ E·e·e*/(m·ω²), averaged over the mesh's wave vectors and summed over the branches, where E is a mode's energy with its zero-point part and e the atom's part of its eigenvector. These come from the learned potential's harmonic phonons, on a mesh of 8×8×8. A finite mesh misses a little of the longest waves' motion. At 300 K the distinct sites have the following, in Å², with B = 8π²U for the mean.

| Element and Wyckoff letter | x | y | z | Least U | Middle | Greatest | Mean U | B |
| --- | --- | --- | --- | --- | --- | --- | --- | --- |
| F b | 0.1432 | 0.0943 | 0.8359 | 0.0061 | 0.0081 | 0.0120 | 0.0087 | 0.69 |
| F b | 0.3636 | 0.2503 | 0.0306 | 0.0058 | 0.0115 | 0.0151 | 0.0108 | 0.85 |
| F b | 0.3112 | 0.1576 | 0.6647 | 0.0063 | 0.0072 | 0.0117 | 0.0084 | 0.66 |
| F b | 0.1433 | 0.4063 | 0.8352 | 0.0060 | 0.0073 | 0.0113 | 0.0082 | 0.65 |
| F b | 0.3107 | 0.3408 | 0.6659 | 0.0064 | 0.0074 | 0.0113 | 0.0084 | 0.66 |
| F a | 0.4496 | 0.0000 | 0.9731 | 0.0058 | 0.0118 | 0.0126 | 0.0101 | 0.79 |
| F a | 0.9437 | 0.0000 | 0.9779 | 0.0064 | 0.0117 | 0.0150 | 0.0110 | 0.87 |
| F b | 0.4792 | 0.2508 | 0.5294 | 0.0058 | 0.0109 | 0.0156 | 0.0108 | 0.85 |
| F a | 0.3389 | 0.0000 | 0.4725 | 0.0061 | 0.0129 | 0.0130 | 0.0107 | 0.84 |
| F a | 0.8314 | 0.0000 | 0.4693 | 0.0059 | 0.0118 | 0.0136 | 0.0104 | 0.82 |
| F b | 0.1660 | 0.1587 | 0.1646 | 0.0064 | 0.0073 | 0.0114 | 0.0084 | 0.66 |
| F b | 0.0025 | 0.4052 | 0.3338 | 0.0062 | 0.0081 | 0.0116 | 0.0086 | 0.68 |
| F b | 0.1687 | 0.3444 | 0.1645 | 0.0059 | 0.0074 | 0.0108 | 0.0081 | 0.64 |
| F b | 0.5029 | 0.4063 | 0.3367 | 0.0057 | 0.0078 | 0.0110 | 0.0082 | 0.65 |
| Yb b | 0.0678 | 0.2506 | 0.8673 | 0.0039 | 0.0043 | 0.0071 | 0.0051 | 0.40 |
| Yb b | 0.1140 | 0.2500 | 0.3682 | 0.0039 | 0.0044 | 0.0072 | 0.0051 | 0.41 |
| Yb a | 0.7462 | 0.0000 | 0.1330 | 0.0038 | 0.0043 | 0.0066 | 0.0049 | 0.39 |
| Tl a | 0.6989 | 0.0000 | 0.6321 | 0.0037 | 0.0044 | 0.0068 | 0.0050 | 0.39 |
| Tl a | 0.2022 | 0.0000 | 0.6349 | 0.0038 | 0.0046 | 0.0063 | 0.0049 | 0.39 |
| Tl a | 0.2430 | 0.0000 | 0.1324 | 0.0040 | 0.0046 | 0.0064 | 0.0050 | 0.39 |

| T (K) | Mean U of F | Mean U of Yb | Mean U of Tl |
| --- | --- | --- | --- |
| 0 | 0.0035 | 0.0009 | 0.0009 |
| 100 | 0.0045 | 0.0019 | 0.0018 |
| 200 | 0.0066 | 0.0034 | 0.0034 |
| 300 | 0.0091 | 0.0051 | 0.0050 |
| 400 | 0.0118 | 0.0067 | 0.0066 |
| 600 | 0.0172 | 0.0100 | 0.0098 |
| 900 | 0.0256 | 0.0150 | 0.0147 |

### The strongest X-ray line, worked through

For 0 4 0, d = 3.4258 Å, so 2θ = 25.99° and sin θ/λ = 0.1460 per Å. Each element's sum is over its atoms in the calculated cell of 32, and holds their phases and thermal factors.

| Element | f (electrons) | Sum, real part | Imaginary part |
| --- | --- | --- | --- |
| F | 7.63 | −3.174 | 0.000 |
| Yb | 62.94 | 4.964 | 0.000 |
| Tl | 73.24 | 2.977 | 0.000 |

Adding f times each sum gives |F| = 506.3 electrons. The line's strength is |F|² times the number of equivalent reflections, 2, times the Lorentz and polarisation factor (1 + cos²2θ)/(sin²θ·cos θ) = 36.7. Neutrons have the same form without the factor 1 + cos²2θ.

### Lines

From 2θ = 3.1° to 70°, 74 distinct reflections reach 1% of the strongest for X-rays or for neutrons. Reflections that overlap are listed apart.

| h k l | d (Å) | 2θ (°) | Equivalents | X-ray F (electrons) | X-ray strength (strongest = 100) | Neutron F (fm) | Neutron strength (strongest = 100) |
| --- | --- | --- | --- | --- | --- | --- | --- |
| 0 2 0 | 6.8516 | 12.91 | 2 | 31.6 | 1.6 | 11.9 | 4.6 |
| 1 1 −1 | 6.4756 | 13.66 | 4 | 9.9 | 0.3 | 4.3 | 1.0 |
| 2 2 −1 | 3.8271 | 23.22 | 4 | 148.1 | 21.7 | 22.9 | 10.7 |
| 2 0 0 | 3.6747 | 24.20 | 2 | 343.8 | 53.6 | 51.6 | 24.9 |
| 2 0 −2 | 3.6739 | 24.21 | 2 | 335.4 | 51.0 | 53.3 | 26.6 |
| 0 4 0 | 3.4258 | 25.99 | 2 | 506.3 | 100.0 | 69.9 | 39.9 |
| 2 2 0 | 3.2384 | 27.52 | 4 | 352.3 | 85.8 | 50.4 | 37.2 |
| 2 2 −2 | 3.2378 | 27.53 | 4 | 359.6 | 89.4 | 49.2 | 35.4 |
| 0 0 2 | 3.0374 | 29.38 | 2 | 59.7 | 1.1 | 13.7 | 1.2 |
| 0 2 2 | 2.7768 | 32.21 | 4 | 449.9 | 99.9 | 41.5 | 18.8 |
| 2 0 1 | 2.5373 | 35.35 | 2 | 79.2 | 1.3 | 24.7 | 2.8 |
| 2 0 −3 | 2.5368 | 35.35 | 2 | 79.5 | 1.3 | 26.5 | 3.2 |
| 2 4 0 | 2.5058 | 35.81 | 4 | 263.1 | 27.1 | 6.2 | 0.3 |
| 2 4 −2 | 2.5055 | 35.81 | 4 | 254.1 | 25.3 | 9.1 | 0.7 |
| 2 2 1 | 2.3794 | 37.78 | 4 | 65.4 | 1.5 | 38.0 | 11.7 |
| 2 2 −3 | 2.3790 | 37.79 | 4 | 49.6 | 0.9 | 44.6 | 16.2 |
| 4 0 −2 | 2.3070 | 39.01 | 2 | 393.1 | 25.1 | 61.1 | 14.3 |
| 0 4 2 | 2.2728 | 39.62 | 4 | 43.3 | 0.6 | 62.2 | 28.8 |
| 4 0 −1 | 2.1569 | 41.85 | 2 | 99.4 | 1.4 | 50.8 | 8.7 |
| 4 0 −3 | 2.1565 | 41.86 | 2 | 99.1 | 1.4 | 42.6 | 6.1 |
| 4 2 −1 | 2.0573 | 43.98 | 4 | 226.4 | 12.7 | 91.9 | 52.3 |
| 4 2 −3 | 2.0571 | 43.98 | 4 | 233.6 | 13.5 | 87.7 | 47.5 |
| 2 6 −1 | 2.0468 | 44.21 | 4 | 35.9 | 0.3 | 66.8 | 27.3 |
| 2 4 1 | 2.0390 | 44.39 | 4 | 183.7 | 8.2 | 76.7 | 35.9 |
| 2 4 −3 | 2.0387 | 44.40 | 4 | 184.7 | 8.3 | 75.3 | 34.5 |
| 2 6 0 | 1.9397 | 46.80 | 4 | 373.3 | 30.1 | 112.1 | 69.8 |
| 2 6 −2 | 1.9396 | 46.80 | 4 | 378.9 | 31.0 | 110.1 | 67.3 |
| 4 4 −2 | 1.9135 | 47.48 | 4 | 401.7 | 33.7 | 91.7 | 45.6 |
| 2 0 2 | 1.8544 | 49.09 | 2 | 423.8 | 17.4 | 148.1 | 56.2 |
| 2 0 −4 | 1.8541 | 49.10 | 2 | 431.8 | 18.0 | 149.3 | 57.1 |
| 0 6 2 | 1.8254 | 49.92 | 4 | 500.4 | 46.7 | 141.7 | 100.0 |
| 4 4 −1 | 1.8252 | 49.93 | 4 | 219.2 | 9.0 | 73.9 | 27.2 |
| 4 4 −3 | 1.8250 | 49.93 | 4 | 215.5 | 8.6 | 80.0 | 31.9 |
| 2 2 2 | 1.7900 | 50.98 | 4 | 274.8 | 13.4 | 65.4 | 20.6 |
| 2 2 −4 | 1.7897 | 50.99 | 4 | 265.9 | 12.6 | 65.2 | 20.4 |
| 4 2 0 | 1.7747 | 51.45 | 4 | 374.8 | 24.4 | 76.3 | 27.6 |
| 4 2 −4 | 1.7743 | 51.46 | 4 | 373.3 | 24.2 | 76.7 | 27.8 |
| 0 8 0 | 1.7129 | 53.45 | 2 | 472.8 | 17.8 | 125.2 | 34.9 |
| 2 4 2 | 1.6308 | 56.37 | 4 | 317.8 | 14.3 | 57.0 | 13.3 |
| 2 4 −4 | 1.6306 | 56.38 | 4 | 324.4 | 14.9 | 56.8 | 13.2 |
| 4 6 −1 | 1.5681 | 58.84 | 4 | 149.8 | 2.9 | 36.0 | 5.0 |
| 4 6 −3 | 1.5680 | 58.85 | 4 | 153.4 | 3.0 | 27.9 | 3.0 |
| 2 8 0 | 1.5525 | 59.49 | 4 | 247.2 | 7.6 | 25.4 | 2.4 |
| 2 8 −2 | 1.5525 | 59.50 | 4 | 238.8 | 7.1 | 25.0 | 2.4 |
| 0 0 4 | 1.5187 | 60.96 | 2 | 417.7 | 10.3 | 97.6 | 17.3 |
| 6 2 −3 | 1.5006 | 61.77 | 4 | 286.9 | 9.5 | 43.4 | 6.7 |
| 0 8 2 | 1.4920 | 62.17 | 4 | 22.8 | 0.1 | 34.4 | 4.2 |
| 6 0 −2 | 1.4910 | 62.21 | 2 | 173.9 | 1.7 | 20.2 | 0.7 |
| 6 0 −4 | 1.4909 | 62.22 | 2 | 155.4 | 1.4 | 20.3 | 0.7 |
| 4 2 1 | 1.4858 | 62.46 | 4 | 172.9 | 3.4 | 31.5 | 3.5 |
| 4 2 −5 | 1.4855 | 62.47 | 4 | 168.7 | 3.2 | 34.9 | 4.3 |
| 0 2 4 | 1.4827 | 62.60 | 4 | 81.4 | 0.7 | 20.0 | 1.4 |
| 6 2 −2 | 1.4569 | 63.84 | 4 | 204.0 | 4.5 | 62.0 | 13.0 |
| 6 2 −4 | 1.4568 | 63.84 | 4 | 218.8 | 5.1 | 60.3 | 12.3 |
| 2 0 3 | 1.4427 | 64.54 | 2 | 30.9 | 0.0 | 73.0 | 8.9 |
| 2 0 −5 | 1.4425 | 64.55 | 2 | 43.4 | 0.1 | 63.6 | 6.7 |
| 2 6 2 | 1.4396 | 64.70 | 4 | 247.3 | 6.4 | 64.8 | 13.9 |
| 2 6 −4 | 1.4395 | 64.71 | 4 | 240.8 | 6.0 | 66.5 | 14.7 |
| 4 6 0 | 1.4316 | 65.11 | 4 | 322.6 | 10.7 | 54.4 | 9.8 |
| 4 6 −4 | 1.4314 | 65.11 | 4 | 321.6 | 10.6 | 55.7 | 10.2 |
| 2 8 1 | 1.4197 | 65.72 | 4 | 119.3 | 1.4 | 35.8 | 4.2 |
| 2 8 −3 | 1.4196 | 65.72 | 4 | 119.4 | 1.4 | 33.7 | 3.7 |
| 2 2 3 | 1.4117 | 66.14 | 4 | 133.9 | 1.8 | 58.0 | 10.8 |
| 2 2 −5 | 1.4115 | 66.15 | 4 | 135.9 | 1.8 | 55.8 | 10.0 |
| 4 4 1 | 1.3909 | 67.26 | 4 | 109.4 | 1.1 | 12.8 | 0.5 |
| 4 4 −5 | 1.3907 | 67.27 | 4 | 118.3 | 1.3 | 9.2 | 0.3 |
| 0 4 4 | 1.3884 | 67.40 | 4 | 341.2 | 11.1 | 20.8 | 1.4 |
| 4 8 −2 | 1.3753 | 68.13 | 4 | 332.7 | 10.3 | 76.3 | 18.0 |
| 6 0 −1 | 1.3722 | 68.30 | 2 | 273.8 | 3.5 | 43.9 | 3.0 |
| 6 0 −5 | 1.3720 | 68.31 | 2 | 271.1 | 3.4 | 39.3 | 2.4 |
| 6 4 −2 | 1.3672 | 68.59 | 4 | 211.5 | 4.1 | 80.9 | 20.1 |
| 6 4 −4 | 1.3670 | 68.59 | 4 | 198.0 | 3.6 | 86.0 | 22.7 |
| 6 2 −1 | 1.3455 | 69.85 | 4 | 55.0 | 0.3 | 42.1 | 5.3 |
| 6 2 −5 | 1.3453 | 69.86 | 4 | 56.9 | 0.3 | 49.4 | 7.3 |

## Limits

As a test, six supercells were drawn from the harmonic phonons' own distribution of displacements, with zero-point motion. This is the rms force that the harmonic constants miss in them, as a share of the whole, at the first of 100, 300 and 600 K where it passes 40%. The test's supercell is smaller than the phonons', and has harmonic constants of its own. A large share need not shift an element's mean frequency much.

| T (K) | All atoms of ordering S6 | F | Yb | Tl |
| --- | --- | --- | --- | --- |
| 600 | 36% | 34% | 34% | 41% |

| T (K) | All atoms of ordering F1-3 | F | Yb | Tl |
| --- | --- | --- | --- | --- |
| 600 | 37% | 34% | 37% | 47% |

| T (K) | All atoms of ordering S521 | F | Yb | Tl |
| --- | --- | --- | --- | --- |
| 600 | 35% | 33% | 34% | 41% |

| T (K) | All atoms of ordering F1-2 | F | Yb | Tl |
| --- | --- | --- | --- | --- |
| 600 | 37% | 35% | 37% | 43% |

| T (K) | All atoms of ordering F1-5 | F | Yb | Tl |
| --- | --- | --- | --- | --- |
| 600 | 35% | 33% | 35% | 41% |

Texture, absorption, anomalous scattering and diffuse scattering are left out. Each ordering is periodic, so lines that come only from its order would be weaker, broader or absent in a disordered sample. The neutron pattern is the nuclei's alone, with no magnetic lines. For Tl in ordering S6 41% of the rms force isn't harmonic at 600 K, so that element's motion is rough from there. For Tl in ordering F1-3 47% of the rms force isn't harmonic at 600 K, so that element's motion is rough from there. For Tl in ordering S521 41% of the rms force isn't harmonic at 600 K, so that element's motion is rough from there. For Tl in ordering F1-2 43% of the rms force isn't harmonic at 600 K, so that element's motion is rough from there. For Tl in ordering F1-5 41% of the rms force isn't harmonic at 600 K, so that element's motion is rough from there. No separate long-range electric term is added to the phonons, so the splitting of longitudinal from transverse optical modes is missing at Γ and rough near it.
